# Thermal expansion and heat capacity: ZrTa2In3F23, polymorph F3

The nominal charges in ZrTa2In3F23 are Zr +4, Ta +5, In +3 and F -1.

Thermal expansion and heat capacity of polymorph F3, from harmonic phonons in the learned potential
Polymorph F3's values are those of ordering F3-1 (P1, 58 atoms) alone. It stands for 100% of the weight at 300 K, which is its own and that of any other orderings that weren't calculated and are assigned to it. It is periodic, so disorder among the sites isn't included.
| At 300 K | Value | Error bar | The bar covers |
| --- | --- | --- | --- |
| Volume expansion, first order (10⁻⁶/K) | 60.3 | ±10.4 | supercell, mesh and strain; the two theories |
| Volume expansion, quasi-harmonic over volume (10⁻⁶/K) | 50.0 | ±12.3 | the two theories; the fit's range |
| Grüneisen parameter, αBV/Cv | 0.48 | ±0.08 | supercell, mesh and strain; the two theories |
| Cp (J/(K mol of atoms)) | 20.67 | ±0.04 | supercell, mesh and strain; the expansion's bar |
| Vibrational entropy (J/(K mol of atoms)) | 25.52 | ±0.03 | supercell, mesh and strain |
| Static bulk modulus (GPa) | 18.5 | ±0.1 | supercell, mesh and strain |
| Bulk modulus, quasi-harmonic over volume (GPa) | 19.7 | ±1.9 | the fit's range |
| Cp (J/(g K)) | 0.486 | ±0.001 | supercell, mesh and strain; the expansion's bar |
| Debye temperature of the hot limit, from the mean square frequency (K) | 660 | not calculated | nothing |

Linear expansion of F3 at 300 K, to first order (10⁻⁶/K)
| Run | Along a | Along b | Along c | Least principal value | Middle | Greatest |
| --- | --- | --- | --- | --- | --- | --- |
| Main | 38.1 | 6.3 | 16.1 | −28.7 | 30.9 | 58.1 |
| Repeated with other settings | 34.6 | 6.6 | 17.2 | −26.3 | 28.7 | 55.9 |

Against temperature
| T (K) | Volume expansion, first order (10⁻⁶/K) | Volume expansion, quasi-harmonic over volume (10⁻⁶/K) | Cp, first order (J/(g K)) | Bulk modulus, quasi-harmonic over volume (GPa) |
| --- | --- | --- | --- | --- |
| 100 | 37.7 | 37.4 | 0.249 | 20.1 |
| 200 | 54.2 | 49.2 | 0.407 | 19.8 |
| 300 | 60.3 | 50.0 | 0.486 | 19.7 |
| 400 | 62.9 | 47.2 | 0.527 | 19.9 |

Sources of the error bar on the first-order volume expansion of F3, added in quadrature
| Source | Arithmetic | Change (10⁻⁶/K) |
| --- | --- | --- |
| supercell, mesh and strain | 58.33 − 60.28 | −1.95 |
| the two theories | 50.02 − 60.28 | −10.26 |

Limits and warnings
No bar covers anharmonicity beyond the quasi-harmonic level or the functional's error.
With the force constants interpolated between the supercell's own wave vectors, F3 has imaginary modes down to 0.70i THz, which are left out of any sum that meets them. At q = (−1/9, 1/9, 1/3) in the conventional cell's reciprocal axes, interpolation gives 0.70i THz, and a supercell that holds that wave vector gives 0.50 THz. So that mode is an artefact of the interpolation. False softness tends to overstate the atoms' thermal motion, and makes other values that hang on the lowest modes less sure.
In F3 43% of the rms force at 300 K isn't harmonic, so its values at that temperature and above are rough.
No separate long-range electric term is added to the phonons, so the splitting of longitudinal from transverse optical modes is missing at Γ and rough near it.
Values above room temperature assume that the phase survives.

Wall time and hardware
The relaxation and the phonons at rest, under strain and at each volume, with their tests, in the learned potential, for F3 (58 atoms in the cell): 157 s on one H100 and 20 CPU cores, both shared with up to five other calculations.
